# A search for the whole electrode reaction for S9: TaTlRuO5

Its self-consistent runs, the preliminary ones and those for corrections included. Energies and band edges depend on the cutoff and k-points, and different programs and functionals share no zero
| Program | Functional | Cutoff (eV) | Cell | Å³/atom | k-points | Energy (eV) | Pressure (GPa) | Largest force (eV/Å) |
| --- | --- | --- | --- | --- | --- | --- | --- | --- |
| VASP | r2scan+rvv10 (spin) | 500 | Ru2O4 | 10.396 | 15 | −80.16348 |  | 0.1386 |
| VASP | r2scan+rvv10 | 600 | Ru2O4 | 10.327 | 24 | −80.19025 | −0.016 | 0.0177 |
| VASP | r2scan+rvv10 (spin) | 500 | Ru2O4 | 10.327 | 33 | −80.16431 |  | 0.0301 |
| VASP | r2scan+rvv10 | 500 | Ru2O4 | 10.327 | 33 | −80.16432 |  | 0.0307 |
| VASP | r2scan+rvv10 (spin) | 500 | Ru2O4 | 10.327 | 33 | −80.23112 |  | 0.1119 |
| VASP | r2scan+rvv10 (spin) | 500 | Ru4O8 | 10.327 | 18 | −160.34612 |  | 0.3555 |
| VASP | r2scan+rvv10 (spin) | 500 | Ru4O8 | 10.327 | 32 | −160.32042 |  | 0.1981 |
| VASP | r2scan+rvv10 (spin) | 500 | Ru4O8 | 10.327 | 17 | −160.34830 |  | 0.3839 |
| VASP | r2scan+rvv10 (spin) | 600 | Ru4O8 | 10.333 | 13 | −160.41012 | 0.019 | 0.0025 |
| VASP | r2scan+rvv10 (spin) | 600 | Ru4O8 | 10.324 | 13 | −160.40806 | −0.023 | 0.0008 |
| VASP | r2scan+rvv10 (spin) | 600 | Ru2O4 | 10.422 | 24 | −80.24957 | 0.023 | 0.0257 |
| VASP | r2scan+rvv10 (spin) | 600 | Ru2O4 | 10.422 | 84 | −80.25477 | −0.007 | 0.0274 |
| VASP | r2scan+rvv10 (spin) | 500 | Ta8Tl8O24 | 15.088 | 6 | −1065.60578 |  | 0.1362 |
| VASP | r2scan+rvv10 | 600 | Ta8Tl8O24 | 14.961 | 4 | −1065.70074 | 0.033 | 0.0146 |
| VASP | r2scan+rvv10 | 600 | Ta8Tl8O24 | 14.961 | 14 | −1065.68784 | 0.064 | 0.0097 |
| VASP | r2scan+rvv10 (spin) | 500 | Li2O1 | 7.961 | 16 | −19.90133 |  | 0.0000 |
| VASP | r2scan+rvv10 | 600 | Li2O1 | 7.968 | 10 | −19.90801 | 0.002 | 0.0000 |
| VASP | r2scan+rvv10 | 600 | Li2O1 | 7.968 | 35 | −19.90823 | 0.003 | 0.0000 |
| VASP | r2scan+rvv10 (spin) | 500 | Li26Tl6 | 18.381 | 3 | −428.03733 |  | 0.1076 |
| VASP | r2scan+rvv10 | 600 | Li26Tl6 | 18.016 | 3 | −428.42109 | 0.024 | 0.0071 |
| VASP | r2scan+rvv10 | 600 | Li26Tl6 | 18.016 | 10 | −428.09430 | −0.121 | 0.0305 |
| VASP | r2scan+rvv10 (spin) | 500 | Ru6Ta6 | 15.866 | 12 | −458.30569 |  | 0.4488 |
| VASP | r2scan+rvv10 | 600 | Ru6Ta6 | 15.662 | 18 | −458.57733 | −0.088 | 0.0097 |
| VASP | r2scan+rvv10 (spin) | 500 | Ru6Ta6 | 15.662 | 39 | −458.46768 |  | 0.0593 |
| VASP | r2scan+rvv10 | 500 | Ru6Ta6 | 15.662 | 39 | −458.46770 |  | 0.0606 |
| VASP | r2scan+rvv10 | 600 | Ru6Ta6 | 15.662 | 72 | −458.57546 | −0.062 | 0.0542 |
| VASP | r2scan+rvv10 (spin) | 500 | Li3Tl1 | 18.099 | 8 | −65.79491 |  | 0.0000 |
| VASP | r2scan+rvv10 (spin) | 600 | Li3Tl1 | 18.145 | 10 | −65.77781 | 0.000 | 0.0000 |
| VASP | r2scan+rvv10 (spin) | 600 | Li3Tl1 | 18.147 | 10 | −65.77781 | −0.007 | 0.0000 |
| VASP | r2scan+rvv10 | 600 | Li3Tl1 | 18.145 | 72 | −65.81104 | −0.149 | 0.0000 |
